# A set of vacancies for S17: In2Ni3Si3

Its self-consistent runs, the preliminary ones and those for corrections included. Energies and band edges depend on the program, functional, cutoff and k-points. A gap that is reported also takes in k-points off these meshes. Identical rows are listed once. This build of our DFT code has its own zero of energy, so its totals and levels can't be compared with an earlier build's, and its gaps can differ too
| Program | Functional | Cutoff (eV) | Cell | Å³/atom | k-points | Energy (eV) | Band edges on its mesh (eV) | Pressure (GPa) | Largest force (eV/Å) |
| --- | --- | --- | --- | --- | --- | --- | --- | --- | --- |
| Our DFT code | r2scan+rvv10 (spin) | 500 | Ni1 | 10.409 | 560 | −6.97389 |  | −0.002 | 0.0000 |
| Our DFT code | r2scan+rvv10 | 500 | In1 | 25.656 | 256 | −1.04876 |  | −0.000 | 0.0000 |
| Our DFT code | r2scan+rvv10 | 500 | Si2 | 20.075 | 45 | −11.00541 | −4.5611 −3.7873 | 0.009 | 0.0000 |
| Our DFT code | r2scan+rvv10 | 500 | Ni6In4Si6 | 15.600 | 15 | −83.73801 |  | 0.117 | 0.0563 |
| Our DFT code | r2scan+rvv10 | 500 | Ni6In4Si6 | 15.629 | 50 | −83.76585 |  | −0.014 | 0.0067 |
| Our DFT code | r2scan+rvv10 | 500 | Ni6In4Si6 | 15.629 | 112 | −83.74737 |  | −0.008 | 0.0421 |
| Our DFT code | r2scan+rvv10 | 500 | Ni35In24Si36 | 15.793 | 6 | −494.44414 |  | −0.506 | 0.0067 |
| Our DFT code | r2scan+rvv10 (spin) | 500 | Ni35In24Si36 | 15.793 | 6 | −494.44414 |  | −0.506 | 0.0067 |
| Our DFT code | r2scan+rvv10 | 500 | Ni35In24Si36 | 15.793 | 6 | −494.37844 |  | −0.162 | 0.0168 |
| Our DFT code | r2scan+rvv10 (spin) | 500 | Ni35In24Si36 | 15.793 | 6 | −494.37844 |  | −0.162 | 0.0168 |
| Our DFT code | r2scan+rvv10 | 500 | Ni35In24Si36 | 15.793 | 6 | −494.06503 |  | −0.355 | 0.0170 |
| Our DFT code | r2scan+rvv10 (spin) | 500 | Ni35In24Si36 | 15.793 | 6 | −494.06503 |  | −0.355 | 0.0170 |
| Our DFT code | r2scan+rvv10 | 500 | Ni6In4Si6 | 15.629 | 170 | −83.75954 |  | −0.012 | 0.0280 |
| Our DFT code | r2scan+rvv10 | 500 | Ni6In4Si6 | 15.629 | 60 | −83.74425 |  |  |  |
| Our DFT code | r2scan+rvv10 | 500 | Ni6In4Si6 | 15.629 | 28 | −83.76402 |  | −0.001 | 0.0373 |
| Our DFT code | r2scan+rvv10 | 500 | Ni35In24Si36 | 15.793 | 35 | −494.36465 |  | −0.508 | 0.0647 |
| Our DFT code | r2scan+rvv10 | 500 | Ni35In24Si36 | 15.793 | 35 | −494.35765 |  | −0.170 | 0.0614 |
| Our DFT code | r2scan+rvv10 | 500 | Ni36In24Si36 | 15.629 | 6 | −502.59080 |  | 0.009 | 0.0090 |
| Our DFT code | r2scan+rvv10 | 500 | Ni36In23Si36 | 15.793 | 6 | −500.40046 |  | −0.641 | 0.0015 |
| Our DFT code | r2scan+rvv10 (spin) | 500 | Ni36In23Si36 | 15.793 | 6 | −500.40046 |  | −0.641 | 0.0015 |
| Our DFT code | r2scan+rvv10 | 500 | Ni36In23Si36 | 15.793 | 6 | −500.58762 |  | −0.512 | 0.0103 |
| Our DFT code | r2scan+rvv10 (spin) | 500 | Ni36In23Si36 | 15.793 | 6 | −500.58762 |  | −0.512 | 0.0103 |
| Our DFT code | r2scan+rvv10 | 500 | Ni36In23Si36 | 15.793 | 7 | −500.58786 |  | −0.501 | 0.0054 |
| Our DFT code | r2scan+rvv10 (spin) | 500 | Ni36In23Si36 | 15.793 | 7 | −500.58786 |  | −0.501 | 0.0054 |
| Our DFT code | r2scan+rvv10 | 500 | Ni36In23Si36 | 15.793 | 35 | −500.56108 |  | −0.526 | 0.0568 |
| Our DFT code | r2scan+rvv10 | 500 | Ni36In24Si36 | 15.629 | 6 | −502.58930 |  | −0.002 | 0.0181 |
| Our DFT code | r2scan+rvv10 | 500 | Ni36In24Si35 | 15.793 | 6 | −496.07283 |  | −0.343 | 0.0090 |
| Our DFT code | r2scan+rvv10 (spin) | 500 | Ni36In24Si35 | 15.793 | 6 | −496.07283 |  | −0.343 | 0.0090 |
| Our DFT code | r2scan+rvv10 | 500 | Ni36In24Si35 | 15.793 | 6 | −495.03591 |  | −0.310 | 0.0110 |
| Our DFT code | r2scan+rvv10 (spin) | 500 | Ni36In24Si35 | 15.793 | 6 | −495.03591 |  | −0.310 | 0.0110 |
| Our DFT code | r2scan+rvv10 | 500 | Ni36In24Si35 | 15.793 | 6 | −495.01325 |  | −0.285 | 0.0100 |
| Our DFT code | r2scan+rvv10 (spin) | 500 | Ni36In24Si35 | 15.793 | 6 | −495.01325 |  | −0.285 | 0.0100 |
| Our DFT code | r2scan+rvv10 | 500 | Ni36In24Si35 | 15.793 | 35 | −496.10563 |  | −0.349 | 0.0515 |
| Our DFT code | r2scan+rvv10 | 500 | Ni36In24Si36 | 15.629 | 6 | −502.59068 |  | 0.017 | 0.0086 |
